# A search under pressure: GdHoScSnBr11

DFT here is VASP in r²SCAN+rVV10.

S976 at 13 GPa, as DFT relaxed it:
P1; a 5.869, b 7.606, c 16.110, α 90.0, β 79.7, γ 71.0
Gd 0.538 0.863 0.367
Gd 0.530 0.366 0.367
Ho 0.692 0.576 0.097
Ho 0.696 0.073 0.097
Sc 0.408 0.644 0.625
Sc 0.815 0.796 0.841
Sn 0.396 0.149 0.632
Sn 0.827 0.291 0.835
Br 0.518 0.368 0.995
Br 0.473 0.115 0.823
Br 0.708 0.071 0.472
Br 0.727 0.801 0.642
Br 0.050 0.236 0.095
Br 0.822 0.538 0.263
Br 0.003 0.979 0.933
Br 0.218 0.926 0.532
Br 0.100 0.933 0.731
Br 0.406 0.394 0.198
Br 0.170 0.204 0.369
Br 0.510 0.872 0.997
Br 0.495 0.640 0.825
Br 0.717 0.567 0.470
Br 0.749 0.325 0.644
Br 0.050 0.734 0.102
Br 0.823 0.046 0.264
Br 0.006 0.513 0.934
Br 0.220 0.461 0.533
Br 0.124 0.507 0.736
Br 0.407 0.899 0.199
Br 0.169 0.707 0.362
Gd has 8 Br at 2.77–2.94 Å; Ho has 8 Br at 2.74–2.91 Å; Sc has 7 Br at 2.57–2.74 Å; Sn has 8 Br at 2.75–3.20 Å.

VASP's OSZICAR for S976 at 13 GPa, and the stress from its OUTCAR, to which the script adds a correction for the finite basis (the Pulay stress):
       N       E                     dE             d eps       ncg     rms          rms(c)
DAV:   1     0.364987266233E+04    0.36499E+04   -0.10384E+05 16668   0.521E+03
DAV:   2     0.621794136056E+03   -0.30281E+04   -0.27999E+04 18784   0.131E+03
DAV:   3    -0.350460497770E+03   -0.97225E+03   -0.91659E+03 18930   0.472E+02
DAV:   4    -0.567366030094E+03   -0.21691E+03   -0.19808E+03 18942   0.249E+02
DAV:   5    -0.605167846397E+03   -0.37802E+02   -0.36742E+02 18948   0.102E+02
DAV:   6    -0.613083656647E+03   -0.79158E+01   -0.77255E+01 19040   0.530E+01    0.151E+02
DAV:   7    -0.556632878510E+03    0.56451E+02   -0.48521E+01 17936   0.576E+01    0.809E+01
DAV:   8    -0.556924114320E+03   -0.29124E+00   -0.12944E+01 18480   0.242E+01    0.792E+01
DAV:   9    -0.556675385206E+03    0.24873E+00   -0.64618E+00 18976   0.144E+01    0.667E+01
DAV:  10    -0.556761506295E+03   -0.86121E-01   -0.46506E+00 18840   0.111E+01    0.210E+01
DAV:  11    -0.556867470316E+03   -0.10596E+00   -0.11475E+00 18708   0.743E+00    0.157E+01
DAV:  12    -0.556901758550E+03   -0.34288E-01   -0.29205E-01 18504   0.337E+00    0.265E+00
DAV:  13    -0.556911986468E+03   -0.10228E-01   -0.13366E-01 18928   0.199E+00    0.220E+00
DAV:  14    -0.556916985305E+03   -0.49988E-02   -0.68636E-02 19000   0.117E+00    0.188E+00
DAV:  15    -0.556920379733E+03   -0.33944E-02   -0.39695E-02 19008   0.987E-01    0.953E-01
DAV:  16    -0.556922734052E+03   -0.23543E-02   -0.22681E-02 19040   0.713E-01    0.183E-01
DAV:  17    -0.556924120854E+03   -0.13868E-02   -0.14282E-02 19022   0.583E-01    0.178E-01
DAV:  18    -0.556925037627E+03   -0.91677E-03   -0.95060E-03 19024   0.434E-01    0.137E-01
DAV:  19    -0.556925657952E+03   -0.62032E-03   -0.62490E-03 19022   0.389E-01    0.759E-02
DAV:  20    -0.556926078339E+03   -0.42039E-03   -0.42203E-03 19040   0.284E-01    0.411E-02
DAV:  21    -0.556926363191E+03   -0.28485E-03   -0.28590E-03 19004   0.256E-01    0.336E-02
DAV:  22    -0.556926549868E+03   -0.18668E-03   -0.18708E-03 19040   0.198E-01    0.368E-02
DAV:  23    -0.556926674328E+03   -0.12446E-03   -0.12711E-03 19024   0.163E-01    0.409E-02
DAV:  24    -0.556926757648E+03   -0.83320E-04   -0.83807E-04 18952   0.135E-01    0.159E-02
DAV:  25    -0.556926812318E+03   -0.54670E-04   -0.55480E-04 18592   0.107E-01    0.179E-02
DAV:  26    -0.556926848563E+03   -0.36245E-04   -0.36573E-04 17480   0.873E-02    0.169E-02
DAV:  27    -0.556926871330E+03   -0.22767E-04   -0.23248E-04 15064   0.706E-02    0.140E-02
DAV:  28    -0.556926884961E+03   -0.13631E-04   -0.13815E-04 12472   0.590E-02    0.109E-02
DAV:  29    -0.556926893294E+03   -0.83331E-05   -0.83247E-05 10728   0.459E-02
   1 F= -.55692689E+03 E0= -.55692689E+03  d E =-.110669E-17  mag=    14.0000
  in kB     127.44617   127.16034   127.32465    -0.11395     0.07795    -0.15139
  external pressure =      127.31 kB  Pullay stress =        0.00 kB

S1558 at 13 GPa, as DFT relaxed it:
P1; a 5.879, b 7.603, c 16.056, α 90.0, β 100.1, γ 108.9
Gd 0.529 0.215 0.106
Gd 0.655 0.497 0.374
Ho 0.514 0.712 0.106
Ho 0.796 0.279 0.635
Sc 0.701 0.009 0.374
Sc 0.395 0.435 0.848
Sn 0.807 0.787 0.634
Sn 0.387 0.928 0.845
Br 0.700 0.004 0.003
Br 0.714 0.278 0.828
Br 0.498 0.727 0.474
Br 0.444 0.949 0.651
Br 0.161 0.873 0.101
Br 0.391 0.702 0.275
Br 0.208 0.156 0.942
Br 0.993 0.094 0.535
Br 0.110 0.579 0.740
Br 0.813 0.028 0.207
Br 0.020 0.842 0.374
Br 0.704 0.513 0.003
Br 0.736 0.752 0.829
Br 0.496 0.187 0.471
Br 0.459 0.445 0.641
Br 0.163 0.375 0.116
Br 0.401 0.162 0.274
Br 0.208 0.614 0.942
Br 0.983 0.568 0.535
Br 0.097 0.140 0.744
Br 0.803 0.543 0.209
Br 0.035 0.339 0.368
Gd has 8 Br at 2.78–2.92 Å; Ho has 7 or 8 Br at 2.68–2.92 Å; Sc has 7 or 8 Br at 2.58–2.86 Å; Sn has 8 Br at 2.75–3.23 Å.

VASP's OSZICAR for S1558 at 13 GPa, and the stress from its OUTCAR, to which the script adds a correction for the finite basis (the Pulay stress):
       N       E                     dE             d eps       ncg     rms          rms(c)
DAV:   1     0.368056585609E+04    0.36806E+04   -0.10386E+05 16400   0.521E+03
DAV:   2     0.630365963486E+03   -0.30502E+04   -0.28237E+04 18764   0.130E+03
DAV:   3    -0.351270759024E+03   -0.98164E+03   -0.92496E+03 18878   0.476E+02
DAV:   4    -0.567951369247E+03   -0.21668E+03   -0.19815E+03 18966   0.249E+02
DAV:   5    -0.605269586335E+03   -0.37318E+02   -0.36315E+02 18936   0.101E+02
DAV:   6    -0.613058066134E+03   -0.77885E+01   -0.76084E+01 19040   0.527E+01    0.154E+02
DAV:   7    -0.556430102828E+03    0.56628E+02   -0.46658E+01 17760   0.578E+01    0.812E+01
DAV:   8    -0.556799050746E+03   -0.36895E+00   -0.14429E+01 18616   0.238E+01    0.803E+01
DAV:   9    -0.556591641519E+03    0.20741E+00   -0.60333E+00 19016   0.142E+01    0.679E+01
DAV:  10    -0.556539797587E+03    0.51844E-01   -0.48781E+00 18752   0.116E+01    0.179E+01
DAV:  11    -0.556683767138E+03   -0.14397E+00   -0.13586E+00 18672   0.807E+00    0.147E+01
DAV:  12    -0.556714935836E+03   -0.31169E-01   -0.32134E-01 18464   0.356E+00    0.312E+00
DAV:  13    -0.556727683265E+03   -0.12747E-01   -0.14463E-01 18864   0.211E+00    0.155E+00
DAV:  14    -0.556732236263E+03   -0.45530E-02   -0.69459E-02 18984   0.124E+00    0.155E+00
DAV:  15    -0.556735233858E+03   -0.29976E-02   -0.39659E-02 19016   0.102E+00    0.894E-01
DAV:  16    -0.556737529100E+03   -0.22952E-02   -0.22155E-02 19040   0.738E-01    0.278E-01
DAV:  17    -0.556738922650E+03   -0.13936E-02   -0.14051E-02 19024   0.594E-01    0.118E-01
DAV:  18    -0.556739825361E+03   -0.90271E-03   -0.91885E-03 19040   0.451E-01    0.118E-01
DAV:  19    -0.556740422581E+03   -0.59722E-03   -0.61218E-03 19016   0.381E-01    0.578E-02
DAV:  20    -0.556740819577E+03   -0.39700E-03   -0.39983E-03 19032   0.300E-01    0.291E-02
DAV:  21    -0.556741088710E+03   -0.26913E-03   -0.27318E-03 19032   0.246E-01    0.342E-02
DAV:  22    -0.556741276740E+03   -0.18803E-03   -0.18962E-03 19024   0.197E-01    0.378E-02
DAV:  23    -0.556741398353E+03   -0.12161E-03   -0.12536E-03 19024   0.175E-01    0.436E-02
DAV:  24    -0.556741473509E+03   -0.75156E-04   -0.81645E-04 18912   0.130E-01    0.454E-02
DAV:  25    -0.556741528639E+03   -0.55130E-04   -0.55089E-04 18568   0.112E-01    0.943E-03
DAV:  26    -0.556741562920E+03   -0.34280E-04   -0.35307E-04 17496   0.848E-02    0.762E-03
DAV:  27    -0.556741585554E+03   -0.22635E-04   -0.22538E-04 14984   0.710E-02    0.459E-03
DAV:  28    -0.556741599071E+03   -0.13517E-04   -0.13387E-04 12544   0.579E-02    0.520E-03
DAV:  29    -0.556741607185E+03   -0.81132E-05   -0.81074E-05 10736   0.456E-02
   1 F= -.55674161E+03 E0= -.55674161E+03  d E =-.242746E-42  mag=    14.0000
  in kB     128.26004   127.99328   128.05837    -0.13296     0.04507    -0.11938
  external pressure =      128.10 kB  Pullay stress =        0.00 kB

S1613 at 13 GPa, as DFT relaxed it:
P1; a 5.882, b 7.604, c 16.050, α 90.0, β 100.1, γ 108.9
Gd 0.529 0.183 0.106
Gd 0.654 0.465 0.373
Ho 0.509 0.679 0.106
Ho 0.398 0.404 0.842
Sc 0.697 0.977 0.374
Sc 0.798 0.247 0.629
Sn 0.806 0.756 0.631
Sn 0.386 0.897 0.842
Br 0.697 0.970 0.002
Br 0.733 0.238 0.831
Br 0.494 0.693 0.473
Br 0.458 0.930 0.649
Br 0.160 0.843 0.103
Br 0.389 0.670 0.275
Br 0.207 0.116 0.942
Br 0.988 0.069 0.534
Br 0.086 0.104 0.736
Br 0.811 0.995 0.207
Br 0.018 0.811 0.377
Br 0.704 0.484 0.005
Br 0.750 0.735 0.827
Br 0.496 0.158 0.473
Br 0.478 0.405 0.646
Br 0.161 0.341 0.115
Br 0.398 0.130 0.274
Br 0.203 0.589 0.942
Br 0.982 0.527 0.534
Br 0.098 0.544 0.732
Br 0.800 0.511 0.209
Br 0.032 0.306 0.366
Gd has 8 Br at 2.78–2.93 Å; Ho has 7 or 8 Br at 2.68–2.92 Å; Sc has 7 or 8 Br at 2.58–2.85 Å; Sn has 8 Br at 2.76–3.22 Å.

VASP's OSZICAR for S1613 at 13 GPa, and the stress from its OUTCAR, to which the script adds a correction for the finite basis (the Pulay stress):
       N       E                     dE             d eps       ncg     rms          rms(c)
DAV:   1     0.367949943390E+04    0.36795E+04   -0.10391E+05 16440   0.522E+03
DAV:   2     0.635240908301E+03   -0.30443E+04   -0.28128E+04 18790   0.132E+03
DAV:   3    -0.346962084388E+03   -0.98220E+03   -0.92591E+03 18852   0.477E+02
DAV:   4    -0.567604419818E+03   -0.22064E+03   -0.20226E+03 18990   0.253E+02
DAV:   5    -0.605153866328E+03   -0.37549E+02   -0.36527E+02 18968   0.102E+02
DAV:   6    -0.613087552005E+03   -0.79337E+01   -0.77488E+01 19040   0.537E+01    0.152E+02
DAV:   7    -0.556464863894E+03    0.56623E+02   -0.47084E+01 17752   0.586E+01    0.808E+01
DAV:   8    -0.556808142461E+03   -0.34328E+00   -0.14415E+01 18664   0.242E+01    0.803E+01
DAV:   9    -0.556681641467E+03    0.12650E+00   -0.57361E+00 19016   0.142E+01    0.701E+01
DAV:  10    -0.556513938910E+03    0.16770E+00   -0.48097E+00 18688   0.121E+01    0.158E+01
DAV:  11    -0.556690360722E+03   -0.17642E+00   -0.14612E+00 18744   0.770E+00    0.140E+01
DAV:  12    -0.556719777698E+03   -0.29417E-01   -0.33304E-01 18360   0.373E+00    0.342E+00
DAV:  13    -0.556732066419E+03   -0.12289E-01   -0.14514E-01 18896   0.205E+00    0.131E+00
DAV:  14    -0.556737099217E+03   -0.50328E-02   -0.71340E-02 18944   0.128E+00    0.112E+00
DAV:  15    -0.556740322770E+03   -0.32236E-02   -0.40179E-02 19032   0.982E-01    0.539E-01
DAV:  16    -0.556742575601E+03   -0.22528E-02   -0.22363E-02 19032   0.743E-01    0.407E-01
DAV:  17    -0.556743926622E+03   -0.13510E-02   -0.14516E-02 19024   0.584E-01    0.174E-01
DAV:  18    -0.556744838804E+03   -0.91218E-03   -0.92685E-03 19040   0.451E-01    0.876E-02
DAV:  19    -0.556745430185E+03   -0.59138E-03   -0.61272E-03 19032   0.378E-01    0.593E-02
DAV:  20    -0.556745830852E+03   -0.40067E-03   -0.40858E-03 19040   0.294E-01    0.542E-02
DAV:  21    -0.556746101460E+03   -0.27061E-03   -0.27788E-03 19024   0.246E-01    0.643E-02
DAV:  22    -0.556746280693E+03   -0.17923E-03   -0.18364E-03 18992   0.199E-01    0.440E-02
DAV:  23    -0.556746395481E+03   -0.11479E-03   -0.12178E-03 19040   0.162E-01    0.349E-02
DAV:  24    -0.556746477494E+03   -0.82013E-04   -0.81393E-04 18984   0.134E-01    0.201E-02
DAV:  25    -0.556746529140E+03   -0.51646E-04   -0.54059E-04 18560   0.107E-01    0.215E-02
DAV:  26    -0.556746564297E+03   -0.35157E-04   -0.34960E-04 17256   0.845E-02    0.121E-02
DAV:  27    -0.556746587874E+03   -0.23577E-04   -0.22945E-04 15176   0.733E-02    0.813E-03
DAV:  28    -0.556746602205E+03   -0.14331E-04   -0.14170E-04 12888   0.572E-02    0.526E-03
DAV:  29    -0.556746611192E+03   -0.89867E-05   -0.88886E-05 10952   0.465E-02
   1 F= -.55674661E+03 E0= -.55674661E+03  d E =-.137578E-11  mag=    14.0000
  in kB     127.92336   127.68984   127.72348     0.13002     0.06601     0.12211
  external pressure =      127.78 kB  Pullay stress =        0.00 kB

HoBr3 at 13 GPa, as DFT relaxed it:
Cmcm; a 3.729, b 11.224, c 8.495, α 90.0, β 90.0, γ 90.0
Ho 4c 0.500 0.246 0.250
Br 8f 0.000 0.363 0.439
Br 4c 0.500 0.432 0.750
Ho has 8 Br at 2.73–2.91 Å.

VASP's OSZICAR for HoBr3 at 13 GPa, and the stress from its OUTCAR, to which the script adds a correction for the finite basis (the Pulay stress):
       N       E                     dE             d eps       ncg     rms          rms(c)
DAV:   1    -0.159220043033E+03   -0.15922E+03   -0.24925E+00  4112   0.129E+01    0.221E+00
DAV:   2    -0.159160783716E+03    0.59259E-01   -0.11864E-01  4560   0.233E+00    0.127E+00
DAV:   3    -0.159153537637E+03    0.72461E-02   -0.56077E-02  4536   0.119E+00    0.830E-01
DAV:   4    -0.159154258979E+03   -0.72134E-03   -0.61990E-03  4400   0.510E-01    0.142E-01
DAV:   5    -0.159153924604E+03    0.33438E-03   -0.13709E-03  4464   0.234E-01    0.291E-02
DAV:   6    -0.159153928145E+03   -0.35411E-05   -0.10862E-04  3824   0.560E-02    0.367E-02
DAV:   7    -0.159153922231E+03    0.59138E-05   -0.21037E-05  4008   0.268E-02    0.522E-03
DAV:   8    -0.159153921119E+03    0.11117E-05   -0.21592E-06  1680   0.996E-03
   1 F= -.15915392E+03 E0= -.15915392E+03  d E =-.983707E-25
  in kB     129.43608   129.58049   129.47873     0.00000     0.00000     0.00000
  external pressure =      129.50 kB  Pullay stress =        0.00 kB

SnBr2 at 13 GPa, as DFT relaxed it:
Pnma; a 7.149, b 4.415, c 8.812, α 90.0, β 90.0, γ 90.0
Sn 4c 0.265 0.750 0.109
Br 4c 0.469 0.750 0.822
Br 4c 0.852 0.750 0.068
Sn has 9 Br at 2.83–3.35 Å.

VASP's OSZICAR for SnBr2 at 13 GPa, and the stress from its OUTCAR, to which the script adds a correction for the finite basis (the Pulay stress):
       N       E                     dE             d eps       ncg     rms          rms(c)
DAV:   1    -0.209148980868E+03   -0.20915E+03   -0.26962E+00  3016   0.157E+01    0.116E+00
DAV:   2    -0.209161150314E+03   -0.12169E-01   -0.28827E-01  3264   0.527E+00    0.802E-01
DAV:   3    -0.209175997045E+03   -0.14847E-01   -0.12495E-01  3544   0.278E+00    0.323E-01
DAV:   4    -0.209175181165E+03    0.81588E-03   -0.99560E-03  3304   0.123E+00    0.278E-01
DAV:   5    -0.209173900593E+03    0.12806E-02   -0.90204E-03  3368   0.435E-01    0.117E-01
DAV:   6    -0.209174788409E+03   -0.88782E-03   -0.51221E-04  2960   0.271E-01    0.251E-02
DAV:   7    -0.209174553777E+03    0.23463E-03   -0.60875E-05  2544   0.151E-01    0.106E-02
DAV:   8    -0.209174546146E+03    0.76310E-05   -0.34187E-06  1416   0.647E-02    0.568E-03
DAV:   9    -0.209174528360E+03    0.17787E-04   -0.44997E-06  1576   0.208E-02    0.941E-04
DAV:  10    -0.209174528389E+03   -0.29362E-07   -0.11937E-06  1344   0.318E-02
   1 F= -.20917453E+03 E0= -.20917453E+03  d E =-.733376E-13
  in kB     129.36451   129.14522   128.92166     0.00000     0.00000     0.00000
  external pressure =      129.14 kB  Pullay stress =        0.00 kB

ScBr3 at 13 GPa, as DFT relaxed it:
Cmcm; a 3.511, b 11.276, c 8.345, α 90.0, β 90.0, γ 90.0
Sc 4c 0.000 0.256 0.250
Br 4c 0.500 0.425 0.250
Br 8f 0.500 0.139 0.065
Sc has 8 Br at 2.59–2.88 Å.

VASP's OSZICAR for ScBr3 at 13 GPa, and the stress from its OUTCAR, to which the script adds a correction for the finite basis (the Pulay stress):
       N       E                     dE             d eps       ncg     rms          rms(c)
DAV:   1    -0.118998305897E+03   -0.11900E+03   -0.19715E+00  4424   0.138E+01    0.153E+00
DAV:   2    -0.118909121004E+03    0.89185E-01   -0.19487E-01  5168   0.817E+00    0.449E-01
DAV:   3    -0.118909738747E+03   -0.61774E-03   -0.23094E-02  4512   0.106E+00    0.259E-01
DAV:   4    -0.118910406834E+03   -0.66809E-03   -0.79227E-03  4512   0.520E-01    0.956E-02
DAV:   5    -0.118910066553E+03    0.34028E-03   -0.99196E-04  4664   0.380E-01    0.329E-02
DAV:   6    -0.118910085155E+03   -0.18602E-04   -0.13883E-04  4624   0.818E-02    0.592E-03
DAV:   7    -0.118910085499E+03   -0.34412E-06   -0.67476E-06  2580   0.170E-02
   1 F= -.11891009E+03 E0= -.11891009E+03  d E =-.939418E-37
  in kB     126.01927   126.77509   126.82768     0.00000     0.00000     0.00000
  external pressure =      126.54 kB  Pullay stress =        0.00 kB
